# Inelastic neutron scattering: VCo5F20, polymorph S4

The nominal charges in VCo5F20 are V +5, Co +3 and F -1.

Inelastic neutron scattering of polymorph S4: peaks of a powder's coherent one-phonon spectrum at 20 K, from the learned potential's phonons, averaged over Q from 2 to 10 1/Å
A peak is a bin, 1.31 meV wide, that stands over three combined standard errors above the dip between it and any higher one. The search starts after the first bin that lies wholly above 0.1 THz, and at most the ten highest are listed.
| Energy (meV) | THz | S (fm² per meV and atom) | Standard error of S over ten batches of directions |
| --- | --- | --- | --- |
| 4.6 | 1.11 | 0.1424 | ±0.0021 |
| 13.8 | 3.33 | 0.1069 | ±0.0013 |
| 19.0 | 4.60 | 0.1031 | ±0.0015 |
| 24.3 | 5.87 | 0.0778 | ±0.0012 |
| 28.2 | 6.82 | 0.0718 | ±0.0011 |
| 32.1 | 7.77 | 0.0486 | ±0.0005 |
| 38.7 | 9.35 | 0.0610 | ±0.0006 |
| 45.2 | 10.94 | 0.0206 | ±0.0004 |
| 55.7 | 13.47 | 0.0136 | ±0.0002 |
| 61.0 | 14.74 | 0.0181 | ±0.0003 |

Limits and warnings
The bars cover the sampling alone. Incoherent scattering, absorption, scattering by several phonons and the modes' widths are left out, as is which Q and E an instrument can reach.
With the force constants interpolated between the supercell's own wave vectors, S4 has imaginary modes down to 0.28i THz, which are left out of any sum that meets them. At q = (1/8, 0, 0) in the conventional cell's reciprocal axes, interpolation gives 0.28i THz, and a supercell that holds that wave vector gives 0.34 THz. So that mode is an artefact of the interpolation.
In S4 50% of the rms force at 600 K isn't harmonic, so its values at that temperature and above are rough.
No separate long-range electric term is added to the phonons, so the splitting of longitudinal from transverse optical modes is missing at Γ and rough near it.
The potential has no spins, and magnetic scattering is left out.

Wall time and hardware
The phonons, the pair distributions and the neutron spectra together, in the learned potential, for S4 (52 atoms in the cell): 34 s on one H100 and 20 CPU cores, both shared with up to five other calculations.
